# Phonons of Sm2Po3 in DFT: CaSm5Po4P3

Calculated with VASP (r²SCAN+rVV10) and phonopy.

## The displacements

| Run | Atom | Displacement (Å) | Energy above the undisplaced cell (meV) | Restoring force over displacement (eV/Å²) | Electronic steps |
| --- | --- | --- | --- | --- | --- |
| 1 | Sm 1 | −0.0200 −0.0000 0.0000 | 0.99 | 5.317 | 9 |
| 2 | Sm 1 | 0.0000 0.0000 −0.0200 | 1.11 | 5.963 | 9 |
| 3 | Sm 1 | 0.0000 −0.0200 −0.0000 | 1.06 | 5.213 | 9 |
| 4 | Sm 3 | −0.0200 −0.0000 0.0000 | 1.10 | 5.327 | 9 |
| 5 | Sm 3 | 0.0000 0.0000 −0.0200 | 1.21 | 5.939 | 9 |
| 6 | Sm 3 | 0.0000 −0.0200 −0.0000 | 1.01 | 5.208 | 9 |
| 7 | Sm 5 | −0.0200 −0.0000 0.0000 | 1.06 | 5.315 | 9 |
| 8 | Sm 5 | 0.0000 0.0000 −0.0200 | 1.22 | 5.930 | 9 |
| 9 | Sm 5 | 0.0000 −0.0200 −0.0000 | 1.16 | 5.264 | 9 |
| 10 | Sm 7 | −0.0200 −0.0000 0.0000 | 1.27 | 5.304 | 9 |
| 11 | Sm 7 | 0.0000 0.0000 −0.0200 | 1.24 | 5.974 | 9 |
| 12 | Sm 7 | 0.0000 −0.0200 −0.0000 | 1.06 | 5.301 | 9 |
| 13 | Sm 9 | −0.0200 −0.0000 0.0000 | 1.10 | 5.499 | 9 |
| 14 | Sm 9 | 0.0000 0.0000 −0.0200 | 0.60 | 3.713 | 9 |
| 15 | Sm 9 | 0.0000 −0.0200 −0.0000 | 1.06 | 5.382 | 9 |
| 16 | Sm 11 | −0.0200 −0.0000 0.0000 | 1.18 | 5.493 | 9 |
| 17 | Sm 11 | 0.0000 0.0000 −0.0200 | 0.75 | 3.659 | 9 |
| 18 | Sm 11 | 0.0000 −0.0200 −0.0000 | 0.90 | 5.377 | 9 |
| 19 | Sm 13 | −0.0200 −0.0000 0.0000 | 1.09 | 5.484 | 9 |
| 20 | Sm 13 | 0.0000 0.0000 −0.0200 | 0.69 | 3.643 | 9 |
| 21 | Sm 13 | 0.0000 −0.0200 −0.0000 | 1.09 | 5.359 | 9 |
| 22 | Sm 15 | −0.0200 −0.0000 0.0000 | 1.08 | 5.483 | 9 |
| 23 | Sm 15 | 0.0000 0.0000 −0.0200 | 0.83 | 3.707 | 9 |
| 24 | Sm 15 | 0.0000 −0.0200 −0.0000 | 1.13 | 5.375 | 9 |
| 25 | Po 17 | −0.0200 −0.0000 0.0000 | 1.16 | 5.623 | 9 |
| 26 | Po 17 | 0.0000 0.0000 −0.0200 | 1.05 | 5.175 | 9 |
| 27 | Po 17 | 0.0000 −0.0200 −0.0000 | 0.99 | 4.425 | 9 |
| 28 | Po 19 | −0.0200 −0.0000 0.0000 | 0.78 | 5.608 | 9 |
| 29 | Po 19 | 0.0000 0.0000 −0.0200 | 0.89 | 5.244 | 9 |
| 30 | Po 19 | 0.0000 −0.0200 −0.0000 | 0.84 | 4.433 | 9 |
| 31 | Po 21 | −0.0200 −0.0000 0.0000 | 1.21 | 5.614 | 9 |
| 32 | Po 21 | 0.0000 0.0000 −0.0200 | 1.14 | 5.255 | 9 |
| 33 | Po 21 | 0.0000 −0.0200 −0.0000 | 0.91 | 4.502 | 9 |
| 34 | Po 23 | −0.0200 −0.0000 0.0000 | 1.12 | 5.614 | 9 |
| 35 | Po 23 | 0.0000 0.0000 −0.0200 | 0.88 | 5.178 | 9 |
| 36 | Po 23 | 0.0000 −0.0200 −0.0000 | 1.00 | 4.521 | 9 |
| 37 | Po 25 | −0.0200 −0.0000 0.0000 | 1.12 | 5.364 | 9 |
| 38 | Po 25 | 0.0000 0.0000 −0.0200 | 0.99 | 5.501 | 9 |
| 39 | Po 25 | 0.0000 −0.0200 −0.0000 | 1.13 | 5.800 | 9 |
| 40 | Po 27 | −0.0200 −0.0000 0.0000 | 0.87 | 5.348 | 9 |
| 41 | Po 27 | 0.0000 0.0000 −0.0200 | 1.11 | 5.300 | 9 |
| 42 | Po 27 | 0.0000 −0.0200 −0.0000 | 1.11 | 5.799 | 9 |
| 43 | Po 29 | −0.0200 −0.0000 0.0000 | 1.04 | 5.354 | 9 |
| 44 | Po 29 | 0.0000 0.0000 −0.0200 | 1.24 | 5.285 | 9 |
| 45 | Po 29 | 0.0000 −0.0200 −0.0000 | 1.06 | 5.550 | 9 |
| 46 | Po 31 | −0.0200 −0.0000 0.0000 | 0.95 | 5.380 | 9 |
| 47 | Po 31 | 0.0000 0.0000 −0.0200 | 1.05 | 5.507 | 9 |
| 48 | Po 31 | 0.0000 −0.0200 −0.0000 | 1.06 | 5.570 | 9 |
| 49 | Po 33 | −0.0200 −0.0000 0.0000 | 0.59 | 2.949 | 9 |
| 50 | Po 33 | 0.0000 0.0000 −0.0200 | 0.86 | 4.324 | 9 |
| 51 | Po 33 | 0.0000 −0.0200 −0.0000 | 1.15 | 5.379 | 9 |
| 52 | Po 35 | −0.0200 −0.0000 0.0000 | 0.71 | 2.961 | 9 |
| 53 | Po 35 | 0.0000 0.0000 −0.0200 | 0.99 | 4.532 | 9 |
| 54 | Po 35 | 0.0000 −0.0200 −0.0000 | 1.18 | 5.379 | 9 |
| 55 | Po 37 | −0.0200 −0.0000 0.0000 | 0.63 | 2.950 | 9 |
| 56 | Po 37 | 0.0000 0.0000 −0.0200 | 0.90 | 4.523 | 9 |
| 57 | Po 37 | 0.0000 −0.0200 −0.0000 | 0.83 | 5.186 | 9 |
| 58 | Po 39 | −0.0200 −0.0000 0.0000 | 0.68 | 2.952 | 9 |
| 59 | Po 39 | 0.0000 0.0000 −0.0200 | 0.94 | 4.327 | 9 |
| 60 | Po 39 | 0.0000 −0.0200 −0.0000 | 1.09 | 5.194 | 9 |
| 61 | Sm 1 | 0.0200 0.0000 −0.0000 | 1.13 | 5.316 | 9 |
| 62 | Sm 1 | −0.0000 −0.0000 0.0200 | 1.25 | 5.917 | 9 |
| 63 | Sm 1 | −0.0000 0.0200 0.0000 | 1.03 | 5.279 | 9 |
| 64 | Sm 3 | 0.0200 0.0000 −0.0000 | 1.03 | 5.325 | 9 |
| 65 | Sm 3 | −0.0000 −0.0000 0.0200 | 1.16 | 5.989 | 9 |
| 66 | Sm 3 | −0.0000 0.0200 0.0000 | 1.08 | 5.274 | 9 |
| 67 | Sm 5 | 0.0200 0.0000 −0.0000 | 1.07 | 5.316 | 9 |
| 68 | Sm 5 | −0.0000 −0.0000 0.0200 | 1.15 | 5.976 | 9 |
| 69 | Sm 5 | −0.0000 0.0200 0.0000 | 0.93 | 5.205 | 9 |
| 70 | Sm 7 | 0.0200 0.0000 −0.0000 | 0.85 | 5.305 | 9 |
| 71 | Sm 7 | −0.0000 −0.0000 0.0200 | 1.13 | 5.923 | 9 |
| 72 | Sm 7 | −0.0000 0.0200 0.0000 | 1.05 | 5.239 | 9 |
| 73 | Sm 9 | 0.0200 0.0000 −0.0000 | 1.09 | 5.497 | 9 |
| 74 | Sm 9 | −0.0000 −0.0000 0.0200 | 0.87 | 3.651 | 9 |
| 75 | Sm 9 | −0.0000 0.0200 0.0000 | 1.09 | 5.374 | 9 |
| 76 | Sm 11 | 0.0200 0.0000 −0.0000 | 1.01 | 5.492 | 9 |
| 77 | Sm 11 | −0.0000 −0.0000 0.0200 | 0.72 | 3.714 | 9 |
| 78 | Sm 11 | −0.0000 0.0200 0.0000 | 1.24 | 5.371 | 9 |
| 79 | Sm 13 | 0.0200 0.0000 −0.0000 | 1.10 | 5.485 | 9 |
| 80 | Sm 13 | −0.0000 −0.0000 0.0200 | 0.78 | 3.703 | 9 |
| 81 | Sm 13 | −0.0000 0.0200 0.0000 | 1.06 | 5.371 | 9 |
| 82 | Sm 15 | 0.0200 0.0000 −0.0000 | 1.11 | 5.483 | 9 |
| 83 | Sm 15 | −0.0000 −0.0000 0.0200 | 0.64 | 3.646 | 9 |
| 84 | Sm 15 | −0.0000 0.0200 0.0000 | 1.02 | 5.386 | 9 |
| 85 | Po 17 | 0.0200 0.0000 −0.0000 | 1.09 | 5.626 | 9 |
| 86 | Po 17 | −0.0000 −0.0000 0.0200 | 1.03 | 5.255 | 9 |
| 87 | Po 17 | −0.0000 0.0200 0.0000 | 0.80 | 4.505 | 9 |
| 88 | Po 19 | 0.0200 0.0000 −0.0000 | 1.46 | 5.617 | 9 |
| 89 | Po 19 | −0.0000 −0.0000 0.0200 | 1.19 | 5.169 | 9 |
| 90 | Po 19 | −0.0000 0.0200 0.0000 | 0.96 | 4.548 | 9 |
| 91 | Po 21 | 0.0200 0.0000 −0.0000 | 1.04 | 5.612 | 9 |
| 92 | Po 21 | −0.0000 −0.0000 0.0200 | 0.95 | 5.161 | 9 |
| 93 | Po 21 | −0.0000 0.0200 0.0000 | 0.88 | 4.401 | 9 |
| 94 | Po 23 | 0.0200 0.0000 −0.0000 | 1.13 | 5.623 | 9 |
| 95 | Po 23 | −0.0000 −0.0000 0.0200 | 1.20 | 5.266 | 9 |
| 96 | Po 23 | −0.0000 0.0200 0.0000 | 0.79 | 4.391 | 9 |
| 97 | Po 25 | 0.0200 0.0000 −0.0000 | 1.02 | 5.356 | 9 |
| 98 | Po 25 | −0.0000 −0.0000 0.0200 | 1.17 | 5.293 | 9 |
| 99 | Po 25 | −0.0000 0.0200 0.0000 | 1.14 | 5.559 | 9 |
| 100 | Po 27 | 0.0200 0.0000 −0.0000 | 1.26 | 5.376 | 9 |
| 101 | Po 27 | −0.0000 −0.0000 0.0200 | 1.04 | 5.499 | 9 |
| 102 | Po 27 | −0.0000 0.0200 0.0000 | 1.16 | 5.559 | 9 |
| 103 | Po 29 | 0.0200 0.0000 −0.0000 | 1.09 | 5.358 | 9 |
| 104 | Po 29 | −0.0000 −0.0000 0.0200 | 0.91 | 5.485 | 9 |
| 105 | Po 29 | −0.0000 0.0200 0.0000 | 1.21 | 5.800 | 9 |
| 106 | Po 31 | 0.0200 0.0000 −0.0000 | 1.18 | 5.362 | 9 |
| 107 | Po 31 | −0.0000 −0.0000 0.0200 | 1.11 | 5.304 | 9 |
| 108 | Po 31 | −0.0000 0.0200 0.0000 | 1.21 | 5.804 | 9 |
| 109 | Po 33 | 0.0200 0.0000 −0.0000 | 0.58 | 2.946 | 9 |
| 110 | Po 33 | −0.0000 −0.0000 0.0200 | 0.90 | 4.526 | 9 |
| 111 | Po 33 | −0.0000 0.0200 0.0000 | 0.95 | 5.197 | 9 |
| 112 | Po 35 | 0.0200 0.0000 −0.0000 | 0.46 | 2.945 | 9 |
| 113 | Po 35 | −0.0000 −0.0000 0.0200 | 0.78 | 4.335 | 9 |
| 114 | Po 35 | −0.0000 0.0200 0.0000 | 0.92 | 5.196 | 9 |
| 115 | Po 37 | 0.0200 0.0000 −0.0000 | 0.53 | 2.942 | 9 |
| 116 | Po 37 | −0.0000 −0.0000 0.0200 | 0.87 | 4.344 | 9 |
| 117 | Po 37 | −0.0000 0.0200 0.0000 | 1.27 | 5.395 | 9 |
| 118 | Po 39 | 0.0200 0.0000 −0.0000 | 0.49 | 2.942 | 9 |
| 119 | Po 39 | −0.0000 −0.0000 0.0200 | 0.82 | 4.531 | 9 |
| 120 | Po 39 | −0.0000 0.0200 0.0000 | 1.02 | 5.385 | 9 |

## The run that the report quotes

```
DAV:   3    -0.193867231946E+04    0.31284E-01   -0.80092E-01  8640   0.171E+00    0.586E-01
DAV:   4    -0.193866075324E+04    0.11566E-01   -0.75910E-02  8456   0.118E+00    0.381E-01
DAV:   5    -0.193866055623E+04    0.19702E-03   -0.10403E-02  7744   0.514E-01    0.164E-01
DAV:   6    -0.193865975172E+04    0.80451E-03   -0.34375E-03  8792   0.135E-01    0.520E-02
DAV:   7    -0.193865978009E+04   -0.28379E-04   -0.22163E-04  8160   0.682E-02    0.288E-02
DAV:   8    -0.193865976003E+04    0.20065E-04   -0.13215E-04  8104   0.255E-02    0.615E-03
DAV:   9    -0.193865976008E+04   -0.49593E-07   -0.68642E-06  5072   0.124E-02
   1 F= -.19386598E+04 E0= -.19386592E+04  d E =-.119626E-02
```

```
  FREE ENERGIE OF THE ION-ELECTRON SYSTEM (eV)
  ---------------------------------------------------
  free  energy   TOTEN  =     -1938.65976008 eV

  energy  without entropy=    -1938.65856382  energy(sigma->0) =    -1938.65916195
 POSITION                                       TOTAL-FORCE (eV/Angst)
 -----------------------------------------------------------------------------------
     -5.57401    -12.22443     -9.91724        -0.003431      0.006077     -0.002388
     -1.11260    -12.22416     -9.91739        -0.003424      0.002452     -0.003210
     -5.57366     -5.98634     -8.38429         0.001847     -0.002250     -0.117507
     -1.11224     -5.98604     -8.40444         0.001667      0.002504     -0.010584
     -7.80774     -0.24393     -2.29774        -0.000115      0.003488      0.001647
     -3.34632     -0.24366     -2.29789        -0.000457      0.003512      0.001674
     -7.80645     -6.48041     -3.81004         0.008524      0.000389      0.003038
     -3.34503     -6.48013     -3.81019         0.012834      0.000364      0.003044
     -7.80647     -2.45942     -6.05780        -0.001965      0.003822     -0.008307
     -3.34505     -2.45915     -6.05796         0.002260      0.003818     -0.008293
     -7.80663     -8.70350     -0.05331         0.004570     -0.004095      0.003634
     -3.34521     -8.70323     -0.05346         0.003668     -0.004091      0.003628
     -5.57396    -10.00777     -6.15444        -0.000336     -0.005923     -0.001897
     -1.11254    -10.00750     -6.15459        -0.000381     -0.004704     -0.001668
     -5.57551     -3.76280    -12.16230        -0.000906     -0.007484      0.014128
     -1.11409     -3.76252    -12.16245        -0.000947     -0.004066      0.010381
     -5.57709     -0.52501     -4.60394         0.001794      0.005528      0.001163
     -1.11567     -0.52473     -4.60409         0.001795      0.006907      0.000855
     -5.57236     -6.76546     -1.50274        -0.016839     -0.002594     -0.005709
     -1.11094     -6.76519     -1.50289        -0.016757     -0.002751     -0.005956
     -7.80583    -11.94283     -7.61121         0.003671      0.000109      0.005703
     -3.34442    -11.94255     -7.61136         0.004965      0.000039      0.005711
     -7.80493     -5.70065    -10.70828         0.018158      0.002271      0.010556
     -3.34351     -5.70038    -10.70843        -0.018811      0.002215      0.010627
     -7.80735     -1.45983    -11.49546         0.002789     -0.001523     -0.004765
     -3.34593     -1.45955    -11.49561         0.002430     -0.001556     -0.004705
     -7.80271     -7.70343     -6.81648        -0.022086     -0.012507      0.006608
     -3.34129     -7.70316     -6.81663         0.002879     -0.012422      0.006565
     -5.57497    -11.00718     -0.72076        -0.001370     -0.000978      0.008122
     -1.11355    -11.00691     -0.72091        -0.001288     -0.001203      0.008123
     -5.57410     -4.76343     -5.39783        -0.005696      0.016079      0.046024
     -1.11269     -4.76316     -5.39798        -0.005684     -0.001772      0.001540
     -5.57629     -2.77521     -8.49964         0.000235     -0.000852      0.008281
     -1.11487     -2.77494     -8.49979         0.000258      0.003934      0.003847
     -5.57667     -9.01380     -9.81570         0.006043      0.012581      0.010745
     -1.11525     -9.01353     -9.81585         0.006031      0.002214      0.007367
     -7.80638     -9.69041     -3.71326         0.002630     -0.008421     -0.003560
     -3.34496     -9.69013     -3.71341         0.002022     -0.008377     -0.003612
     -7.80801     -3.45503     -2.40100         0.004972      0.004646     -0.000419
     -3.34659     -3.45475     -2.40115         0.004449      0.004620     -0.000429
 -----------------------------------------------------------------------------------
    total drift:                               -0.000002      0.000573      0.000338
```

## Frequencies at the wave vectors that the supercell holds, in THz

(0.500, 0.000, 0.000): 1.11 1.11 1.21 1.21 1.45 1.45 1.58 1.59 1.68 1.68 1.79 1.79 1.84 1.84 1.89 1.89 1.91 1.91 1.98 1.98 2.11 2.11 2.19 2.19 2.21 2.21 2.31 2.31 2.47 2.47 2.49 2.49 2.59 2.59 2.68 2.68 2.82 2.82 2.82 2.82 3.02 3.02 3.17 3.17 3.32 3.32 3.37 3.37 3.54 3.54 3.57 3.57 3.61 3.61 3.65 3.65 3.73 3.73 3.73 3.74
